# A search for the first reaction for S1: K3CrB2O6

Its self-consistent runs, the preliminary ones and those for corrections included. Energies and band edges depend on the cutoff and k-points, and different programs and functionals share no zero
| Program | Functional | Cutoff (eV) | Cell | Å³/atom | k-points | Energy (eV) | Pressure (GPa) | Largest force (eV/Å) |
| --- | --- | --- | --- | --- | --- | --- | --- | --- |
| VASP | r2scan+rvv10 (spin) | 500 | K6B6O12 | 14.205 | 6 | −221.92091 |  | 0.1234 |
| VASP | r2scan+rvv10 | 600 | K6B6O12 | 13.740 | 6 | −221.97151 | 0.033 | 0.0063 |
| VASP | r2scan+rvv10 | 600 | K6B6O12 | 13.740 | 14 | −221.97269 | 0.030 | 0.0065 |
| VASP | r2scan+rvv10 (spin) | 500 | K2Cr2O4 | 12.026 | 14 | −90.05021 |  | 0.0015 |
| VASP | r2scan+rvv10 (spin) | 600 | K2Cr2O4 | 11.861 | 10 | −90.08221 | −0.075 | 0.0049 |
| VASP | r2scan+rvv10 | 500 | K2Cr2O4 | 11.861 | 14 | −85.34917 |  | 0.1841 |
| VASP | r2scan+rvv10 (spin) | 500 | K2Cr2O4 | 11.861 | 14 | −90.05726 |  | 0.0080 |
| VASP | r2scan+rvv10 (spin) | 500 | K2Cr2O4 | 11.861 | 14 | −90.05810 |  | 0.0057 |
| VASP | r2scan+rvv10 (spin) | 500 | K4Cr4O8 | 11.861 | 16 | −180.15226 |  | 0.1152 |
| VASP | r2scan+rvv10 (spin) | 500 | K4Cr4O8 | 11.861 | 16 | −180.15258 |  | 0.1160 |
| VASP | r2scan+rvv10 (spin) | 600 | K4Cr4O8 | 11.800 | 8 | −180.22134 | −0.050 | 0.0036 |
| VASP | r2scan+rvv10 | 600 | O1H2 | 650.000 | 1 | −15.06425 | −0.002 | 0.0013 |
| VASP | r2scan+rvv10 | 600 | O1H2 | 650.000 | 1 | −15.06426 | −0.002 | 0.0012 |
| VASP | r2scan+rvv10 (spin) | 500 | H24O12 | 7.553 | 6 | −189.25167 |  | 0.1471 |
| VASP | r2scan+rvv10 | 600 | H24O12 | 7.623 | 6 | −189.36404 | 0.038 | 0.0119 |
| VASP | r2scan+rvv10 | 600 | H24O12 | 7.623 | 16 | −189.36342 | −0.243 | 0.0127 |
| VASP | r2scan+rvv10 (spin) | 500 | H24O12 | 7.799 | 6 | −189.14530 |  | 0.1302 |
| VASP | r2scan+rvv10 | 600 | H24O12 | 7.701 | 6 | −189.29033 | 0.054 | 0.0072 |
| VASP | r2scan+rvv10 | 600 | H24O12 | 7.701 | 18 | −189.29000 | −0.189 | 0.0077 |
| VASP | r2scan+rvv10 (spin) | 500 | H8O4 | 6.227 | 12 | −63.04217 |  | 0.1829 |
| VASP | r2scan+rvv10 | 600 | H8O4 | 6.064 | 12 | −63.09340 | 0.126 | 0.0226 |
| VASP | r2scan+rvv10 | 600 | H8O4 | 6.064 | 40 | −63.09294 | −0.169 | 0.0225 |
| VASP | r2scan+rvv10 (spin) | 500 | Cr4O6 | 9.773 | 13 | −125.14555 |  | 0.0436 |
| VASP | r2scan+rvv10 (spin) | 600 | Cr4O6 | 9.686 | 10 | −125.20748 | 0.102 | 0.0005 |
| VASP | r2scan+rvv10 | 500 | Cr4O6 | 9.686 | 13 | −117.00098 |  | 1.2994 |
| VASP | r2scan+rvv10 (spin) | 500 | Cr4O6 | 9.686 | 13 | −125.14691 |  | 0.0029 |
| VASP | r2scan+rvv10 (spin) | 500 | Cr4O6 | 9.686 | 13 | −125.13954 |  | 0.4577 |
| VASP | r2scan+rvv10 (spin) | 500 | Cr4O6 | 9.686 | 13 | −125.25606 |  | 0.2017 |
| VASP | r2scan+rvv10 (spin) | 500 | Cr4O6 | 9.686 | 13 | −125.39213 |  | 0.3998 |
| VASP | r2scan+rvv10 (spin) | 500 | Cr8O12 | 9.686 | 16 | −250.62409 |  | 0.5019 |
| VASP | r2scan+rvv10 (spin) | 600 | Cr4O6 | 9.569 | 10 | −125.51719 | 0.011 | 0.0075 |
| VASP | r2scan+rvv10 (spin) | 600 | Cr8O12 | 9.587 | 8 | −250.88161 | 0.010 | 0.0080 |
| VASP | r2scan+rvv10 (spin) | 500 | K4H12O8 | 10.525 | 11 | −151.63287 |  | 0.1219 |
| VASP | r2scan+rvv10 | 600 | K4H12O8 | 9.944 | 8 | −151.75785 | 0.000 | 0.0102 |
| VASP | r2scan+rvv10 | 600 | K4H12O8 | 9.944 | 32 | −151.75839 | −0.110 | 0.0099 |
| VASP | r2scan+rvv10 (spin) | 500 | K8B4H4O12 | 14.161 | 8 | −235.28590 |  | 0.1004 |
| VASP | r2scan+rvv10 | 600 | K8B4H4O12 | 13.854 | 6 | −235.34486 | 0.001 | 0.0175 |
| VASP | r2scan+rvv10 | 600 | K8B4H4O12 | 13.854 | 18 | −235.34671 | −0.028 | 0.0164 |
